# A swap for S1: Rb3Sb5Br28

Its self-consistent runs, the preliminary ones and those for corrections included. Energies and band edges depend on the cutoff and k-points, and different programs and functionals share no zero. A gap that is reported also takes in k-points off these meshes
| Program | Functional | Cutoff (eV) | Cell | Å³/atom | k-points | Energy (eV) | Band edges on its mesh (eV) | Pressure (GPa) | Largest force (eV/Å) |
| --- | --- | --- | --- | --- | --- | --- | --- | --- | --- |
| Our DFT code | r2scan+rvv10 | 500 | Rb3Sb5Br28 | 34.607 | 6 | −120502.97226 | 2.0289 2.9334 | −0.076 | 0.0522 |
| Our DFT code | r2scan+rvv10 | 500 | Rb3Sb5Br28 | 34.430 | 14 | −120502.97890 | 2.1041 2.9796 | 0.000 | 0.0007 |
| Our DFT code | r2scan+rvv10 | 500 | Rb3Sb5Br28 | 34.430 | 19 | −120502.97893 | 2.1042 2.9796 | 0.000 | 0.0006 |
| Our DFT code | r2scan+rvv10 | 500 | Rb6Sb10Br56 | 34.430 | 3 | −241004.91930 | 2.1161 3.0148 | 0.209 | 0.0134 |
| Our DFT code | r2scan+rvv10 (spin) | 500 | Rb6Sb10Br56 | 34.430 | 3 | −241004.91930 | 2.1161 3.0148 | 0.209 | 0.0134 |
| Our DFT code | r2scan+rvv10 | 500 | Rb6Sb10Br56 | 34.430 | 3 | −241004.30106 | 2.4440 3.0156 | 0.217 | 0.0077 |
| Our DFT code | r2scan+rvv10 (spin) | 500 | Rb6Sb10Br56 | 34.430 | 3 | −241004.30106 | 2.4440 3.0156 | 0.217 | 0.0077 |
| Our DFT code | r2scan+rvv10 | 500 | Sb10Rb6Br56 | 34.430 | 3 | −241004.47454 | 2.2916 2.9125 | 0.232 | 0.0125 |
| Our DFT code | r2scan+rvv10 (spin) | 500 | Sb10Rb6Br56 | 34.430 | 3 | −241004.47454 | 2.2916 2.9125 | 0.232 | 0.0125 |
| Our DFT code | r2scan+rvv10 | 500 | Rb3Sb5Br28 | 34.430 | 19 | −120502.97894 | 2.1047 2.9796 | 0.000 | 0.0007 |
| Our DFT code | r2scan+rvv10 | 500 | Rb3Sb5Br28 | 34.430 | 14 | −120502.97890 | 2.1041 2.9796 |  |  |
| Our DFT code | r2scan+rvv10 | 500 | Rb3Sb5Br28 | 34.430 | 6 | −120502.97755 | 2.1051 2.9793 | 0.000 | 0.0016 |
| Our DFT code | r2scan+rvv10 | 500 | Rb6Sb10Br56 | 34.430 | 10 | −241004.92181 | 2.1187 3.0152 | 0.209 | 0.0139 |
| Our DFT code | r2scan+rvv10 | 500 | Rb6Sb10Br56 | 34.430 | 3 | −241005.95489 | 2.1053 2.9798 | 0.004 | 0.0082 |
| Our DFT code | r2scan+rvv10 | 500 | Rb6Sb10Br56 | 34.430 | 10 | −241005.95761 | 2.1049 2.9801 | 0.004 | 0.0084 |
